# Phonons of S1 in DFT: ErAs3O9

Calculated with VASP (r²SCAN+rVV10) and phonopy.

## The displacements

| Run | Atom | Displacement (Å) | Energy above the undisplaced cell (meV) | Restoring force over displacement (eV/Å²) | Electronic steps |
| --- | --- | --- | --- | --- | --- |
| 1 | O 1 | −0.0100 0.0173 0.0000 | 3.09 | 14.977 | 15 |
| 2 | O 1 | 0.0077 −0.0044 0.0179 | 3.45 | 17.292 | 16 |
| 3 | O 7 | −0.0100 0.0173 0.0000 | 3.19 | 14.964 | 16 |
| 4 | O 7 | 0.0077 −0.0044 0.0179 | 3.17 | 15.070 | 28 |
| 5 | O 13 | −0.0100 0.0173 0.0000 | 2.92 | 14.290 | 15 |
| 6 | O 13 | 0.0077 −0.0044 0.0179 | 3.13 | 14.514 | 22 |
| 7 | As 37 | 0.0200 0.0000 0.0000 | 8.44 | 41.859 | 17 |
| 8 | As 37 | 0.0077 −0.0044 0.0179 | 6.55 | 32.675 | 16 |
| 9 | Er 49 | 0.0077 −0.0044 0.0179 | 2.52 | 14.834 | 13 |
| 10 | O 1 | 0.0100 −0.0173 0.0000 | 2.98 | 14.661 | 17 |
| 11 | O 1 | −0.0077 0.0044 −0.0179 | 3.51 | 16.820 | 22 |
| 12 | O 7 | 0.0100 −0.0173 0.0000 | 2.98 | 15.329 | 15 |
| 13 | O 7 | −0.0077 0.0044 −0.0179 | 3.08 | 15.443 | 17 |
| 14 | O 13 | 0.0100 −0.0173 0.0000 | 2.96 | 14.527 | 16 |
| 15 | O 13 | −0.0077 0.0044 −0.0179 | 2.91 | 14.957 | 17 |
| 16 | As 37 | −0.0200 0.0000 0.0000 | 8.59 | 42.601 | 16 |
| 17 | As 37 | −0.0077 0.0044 −0.0179 | 6.45 | 32.744 | 24 |
| 18 | Er 49 | −0.0077 0.0044 −0.0179 | 2.67 | 14.813 | 13 |

## The run that the report quotes

```
DAV:  10    -0.612361496509E+03   -0.18577E-04   -0.19641E-04  8016   0.374E-01    0.135E-02
DAV:  11    -0.612361517024E+03   -0.20515E-04   -0.25754E-04  8400   0.111E-01    0.153E-02
DAV:  12    -0.612361529314E+03   -0.12289E-04   -0.10870E-04  6512   0.459E-02    0.175E-02
DAV:  13    -0.612361530122E+03   -0.80836E-06   -0.17443E-05  4848   0.111E-01    0.148E-02
DAV:  14    -0.612361540064E+03   -0.99420E-05   -0.39895E-05  6432   0.307E-01    0.175E-02
DAV:  15    -0.612361533600E+03    0.64638E-05   -0.34961E-05  7912   0.144E-01    0.171E-02
DAV:  16    -0.612361532784E+03    0.81619E-06   -0.66329E-06  5296   0.271E-02
   1 F= -.61236153E+03 E0= -.61236153E+03  d E =-.405747E-19
```

```
  FREE ENERGIE OF THE ION-ELECTRON SYSTEM (eV)
  ---------------------------------------------------
  free  energy   TOTEN  =      -612.36153278 eV

  energy  without entropy=     -612.36153278  energy(sigma->0) =     -612.36153278
 POSITION                                       TOTAL-FORCE (eV/Angst)
 -----------------------------------------------------------------------------------
      4.17840      4.26073      6.36048        -0.166961     -0.064982     -0.091479
      0.00000      1.84833      1.46288         0.001837     -0.004357      0.000089
      5.77909      1.48824      6.36048        -0.005876     -0.020800      0.005821
     -2.57770      6.31303      1.46288        -0.003433      0.002746     -0.001762
      2.57770      1.48824      6.36048         0.006447      0.008872      0.001432
      2.57770      6.31303      1.46288         0.003307      0.000143      0.002074
      4.17840      5.45277      3.47264        -0.002209     -0.002673      0.004154
      4.17840      0.62798      8.37024         0.014536      0.011702      0.005064
      6.81144      0.89221      3.47264        -0.002092     -0.000870     -0.001365
      2.63304      3.30461      8.37024         0.029478      0.030537     -0.006925
      1.54536      0.89221      3.47264         0.002212      0.000869     -0.001319
      5.72375      3.30461      8.37024        -0.078071      0.004251      0.019402
      8.35679     -1.77318      8.42836        -0.089560      0.006837      0.017921
      0.00000      3.05162      3.53076         0.002665      0.003045     -0.007694
      6.82118      0.88659      8.42836         0.011644     -0.017318      0.003092
     -1.53562      5.71139      3.53076         0.003505     -0.000183     -0.008878
      9.89241      0.88659      8.42836        -0.017109      0.019401     -0.000217
      1.53562      5.71139      3.53076         0.000685     -0.001201     -0.005554
      4.17840      4.19682      1.42495        -0.000433     -0.005987     -0.004935
      4.17840     -0.62798      6.32255         0.022871      0.008542     -0.006483
      5.72375      1.52019      1.42495        -0.006407      0.000378     -0.001550
      1.54536      3.93259      6.32255         0.032331      0.009574      0.008107
      2.63304      1.52019      1.42495         0.004625     -0.000810     -0.006965
      6.81144      3.93259      6.32255        -0.089340      0.011297      0.050625
     10.93449     -1.48823      8.33231        -0.143411     -0.042695     -0.087533
      2.57770      3.33656      3.43471         0.005361     -0.000756     -0.000673
      5.77909     -1.48823      8.33231         0.022081     -0.011820      0.000939
      5.77909      3.33656      3.43471        -0.007052     -0.000949     -0.004527
      8.35679      2.97647      8.33231         0.016521     -0.004117      0.007360
      4.17840      0.56407      3.43471        -0.000916      0.003681     -0.003198
      9.89241     -0.88659      6.26443        -0.088890      0.002240     -0.022402
      1.53562      3.93821      1.36683        -0.004235      0.003481      0.002787
      6.82118     -0.88659      6.26443         0.034153     -0.028174      0.010158
     -1.53562      3.93821      1.36683         0.002904      0.003371      0.002487
      8.35679      1.77318      6.26443         0.013318     -0.020661     -0.000954
     -0.00000      6.59797      1.36683        -0.001078     -0.003407     -0.007270
      5.54557      4.83455      7.34639         0.855184      0.057922      0.062896
      1.38717      2.42215      2.44880        -0.012367     -0.002609      0.001166
      5.58246      0.00000      7.34639        -0.051262      0.024161     -0.001564
      5.58246      4.82480      2.44880         0.005111     -0.005973      0.005507
      1.38717      2.40265      7.34639        -0.039926     -0.016905     -0.001426
      5.56557     -0.00975      2.44880         0.013168      0.010031      0.003751
      2.77434      0.00000      7.34639        -0.010253     -0.126478      0.041308
      2.77434      4.82480      2.44880        -0.002009      0.006790     -0.006205
      2.79123      4.83455      7.34639        -0.258751     -0.015094     -0.008371
      6.96962      2.42215      2.44880        -0.001470     -0.007033      0.003094
      6.96962      2.40265      7.34639        -0.009677      0.142734     -0.053165
      2.79123     -0.00975      2.44880        -0.003633     -0.000476      0.013558
      8.35679      0.00000      4.87125         0.012472      0.024329     -0.004875
      4.17840      2.41240      9.76884         0.012077     -0.024361      0.009463
      4.17840      2.41240      0.02635         0.014308      0.044407      0.028246
      0.00000      4.82480      4.92394        -0.046378     -0.010651      0.036789
 -----------------------------------------------------------------------------------
    total drift:                                0.002633      0.000891      0.000562
```

## Frequencies at the wave vectors that the supercell holds, in THz

(0.500, 0.500, 0.500): 1.99 1.99 2.56 2.56 2.66 2.66 4.12 4.23 4.26 4.26 4.82 4.90 4.90 4.90 5.40 5.91 7.04 7.04 7.83 7.83 8.12 8.41 8.41 8.54 9.11 9.11 9.70 9.86 9.86 10.69 10.69 10.77 11.10 11.10 11.66 11.66 11.67 11.85 12.37 12.37 13.69 13.79 13.98 14.04 15.03 15.03 15.21 16.34 16.34 16.73 17.32 17.32 17.58 17.58 17.66 17.66 18.66 18.66 18.93 18.93 19.34 19.40 20.24 20.81 20.81 21.00 21.51 21.51 22.11 22.11 22.11 22.16 22.16 22.55 22.89 22.89 23.48 23.72

Further known sources of error: the electrons' incomplete convergence.
